# A pull to the peak of the stress for S79: NaFeCuO2

Its self-consistent runs, the preliminary ones and those for corrections included. Energies and band edges depend on the program, functional, cutoff and k-points. A gap that is reported also takes in k-points off these meshes
| Program | Functional | Cutoff (eV) | Cell | Å³/atom | k-points | Energy (eV) | Band edges on its mesh (eV) | Pressure (GPa) | Largest force (eV/Å) |
| --- | --- | --- | --- | --- | --- | --- | --- | --- | --- |
| Our DFT code | r2scan+rvv10 (spin) | 500 | Na4Cu4Fe4O8 | 11.994 | 14 | −54963.13787 | 9.9703 10.4593 | 0.274 | 0.0434 |
| Our DFT code | r2scan+rvv10 (spin) | 500 | Na4Cu4Fe4O8 | 12.072 | 24 | −54963.14130 | 9.8009 10.4283 | 0.001 | 0.0015 |
| Our DFT code | r2scan+rvv10 (spin) | 500 | Na4Cu4Fe4O8 | 12.072 | 46 | −54963.14130 | 9.8690 10.3836 | 0.002 | 0.0014 |
| Our DFT code | r2scan+rvv10 (spin) | 500 | Na4Cu4Fe4O8 | 12.072 | 40 | −54963.14137 | 9.8344 10.4286 | 0.000 | 0.0015 |
| Our DFT code | r2scan+rvv10 (spin) | 500 | Na4Cu4Fe4O8 | 12.125 | 38 | −54963.12612 | 9.7994 10.3217 | −0.655 | 0.0005 |
| Our DFT code | r2scan+rvv10 (spin) | 500 | Na4Cu4Fe4O8 | 12.249 | 38 | −54963.11566 | 9.6643 10.2131 | −1.445 | 0.0008 |
| Our DFT code | r2scan+rvv10 (spin) | 500 | Na4Cu4Fe4O8 | 12.244 | 38 | −54963.12070 | 9.6371 10.2020 | −1.135 | 0.0003 |
| Our DFT code | r2scan+rvv10 (spin) | 500 | Na4Cu4Fe4O8 | 12.124 | 38 | −54963.12611 | 9.8022 10.3232 | −0.666 | 0.0004 |
| Our DFT code | r2scan+rvv10 (spin) | 500 | Na4Cu4Fe4O8 | 12.272 | 38 | −54962.91090 | 9.6161 10.1583 | −2.537 | 0.0017 |
| Our DFT code | r2scan+rvv10 (spin) | 500 | Na4Cu4Fe4O8 | 12.262 | 38 | −54962.91114 | 9.6335 10.1700 | −2.515 | 0.0021 |
| Our DFT code | r2scan+rvv10 (spin) | 500 | Na4Cu4Fe4O8 | 12.429 | 38 | −54962.28084 | 9.4471 10.0118 | −4.691 | 0.0093 |
| Our DFT code | r2scan+rvv10 (spin) | 500 | Na4Cu4Fe4O8 | 12.404 | 38 | −54962.28302 | 9.4940 10.0445 | −4.658 | 0.0097 |
| Our DFT code | r2scan+rvv10 (spin) | 500 | Na4Cu4Fe4O8 | 12.524 | 38 | −54961.37292 | 9.3052 10.0569 | −6.950 | 0.0050 |
| Our DFT code | r2scan+rvv10 (spin) | 500 | Na4Cu4Fe4O8 | 12.222 | 38 | −54961.58513 | 9.8846 10.3498 | −6.278 | 0.0086 |
| Our DFT code | r2scan+rvv10 (spin) | 500 | Na4Cu4Fe4O8 | 11.911 | 38 | −54961.63870 |  | −3.475 | 0.0035 |
| Our DFT code | r2scan+rvv10 (spin) | 500 | Na4Cu4Fe4O8 | 12.016 | 38 | −54961.65528 |  | −4.539 | 0.0054 |
| Our DFT code | r2scan+rvv10 (spin) | 500 | Na4Cu4Fe4O8 | 12.000 | 38 | −54961.65559 |  | −4.402 | 0.0020 |
| Our DFT code | r2scan+rvv10 (spin) | 500 | Na4Cu4Fe4O8 | 12.336 | 38 | −54962.64063 | 9.5547 10.0958 | −3.604 | 0.0099 |
| Our DFT code | r2scan+rvv10 (spin) | 500 | Na4Cu4Fe4O8 | 12.211 | 38 | −54961.88009 | 9.7311 10.4444 | −5.562 | 0.0081 |
| Our DFT code | r2scan+rvv10 (spin) | 500 | Na4Cu4Fe4O8 | 11.933 | 38 | −54961.97825 | 10.2640 10.7288 | −4.121 | 0.0033 |
| Our DFT code | r2scan+rvv10 (spin) | 500 | Na4Cu4Fe4O8 | 11.632 | 38 | −54961.86699 |  | −1.013 | 0.0022 |
| Our DFT code | r2scan+rvv10 (spin) | 500 | Na4Cu4Fe4O8 | 11.898 | 38 | −54961.98180 | 10.3176 10.7614 | −3.777 | 0.0091 |
| Our DFT code | r2scan+rvv10 (spin) | 500 | Na4Cu4Fe4O8 | 11.891 | 38 | −54961.98192 | 10.3259 10.7691 | −3.725 | 0.0028 |
| Our DFT code | r2scan+rvv10 (spin) | 500 | Na4Cu4Fe4O8 | 12.371 | 38 | −54962.47209 | 9.5262 10.0710 | −4.187 | 0.0064 |
| Our DFT code | r2scan+rvv10 (spin) | 500 | Na4Cu4Fe4O8 | 12.153 | 38 | −54962.07380 | 9.7998 10.5098 | −4.701 | 0.0060 |
| Our DFT code | r2scan+rvv10 (spin) | 500 | Na4Cu4Fe4O8 | 12.124 | 38 | −54962.07464 | 9.8394 10.5447 | −4.659 | 0.0034 |
| Our DFT code | r2scan+rvv10 (spin) | 500 | Na4Cu4Fe4O8 | 11.943 | 38 | −54962.09908 | 10.1814 10.7995 | −4.230 | 0.0060 |
| Our DFT code | r2scan+rvv10 (spin) | 500 | Na4Cu4Fe4O8 | 11.540 | 38 | −54962.06684 | 10.7791 11.1759 | −0.886 | 0.0011 |
| Our DFT code | r2scan+rvv10 (spin) | 500 | Na4Cu4Fe4O8 | 11.888 | 38 | −54962.12329 | 10.3204 10.8341 | −3.745 | 0.0046 |
| Our DFT code | r2scan+rvv10 (spin) | 500 | Na4Cu4Fe4O8 | 11.848 | 38 | −54962.12510 | 10.3736 10.8722 | −3.421 | 0.0093 |
